# A shear to the peak of the stress for F1-1: Zn4Cu5Si2

Its self-consistent runs, the preliminary ones and those for corrections included. Energies and band edges depend on the cutoff and k-points, and different programs and functionals share no zero
| Program | Functional | Cutoff (eV) | Cell | Å³/atom | k-points | Energy (eV) | Pressure (GPa) | Largest force (eV/Å) |
| --- | --- | --- | --- | --- | --- | --- | --- | --- |
| Our DFT code | r2scan+rvv10 | 500 | Cu10Zn8Si4 | 12.665 | 48 | −95454.11230 | −0.000 | 0.0021 |
| Our DFT code | r2scan+rvv10 | 500 | Cu10Zn8Si4 | 12.665 | 99 | −95454.10231 | 0.001 | 0.0141 |
| Our DFT code | r2scan+rvv10 | 500 | Cu10Zn8Si4 | 12.665 | 122 | −95454.10867 | −0.106 | 0.0002 |
| Our DFT code | r2scan+rvv10 | 500 | Cu10Zn8Si4 | 12.792 | 122 | −95454.08893 | −1.371 | 0.0018 |
| Our DFT code | r2scan+rvv10 | 500 | Cu10Zn8Si4 | 12.792 | 122 | −95454.08901 | −1.471 | 0.0018 |
| Our DFT code | r2scan+rvv10 | 500 | Cu10Zn8Si4 | 12.792 | 122 | −95454.08734 | −1.362 | 0.0019 |
| Our DFT code | r2scan+rvv10 | 500 | Cu10Zn8Si4 | 12.665 | 122 | −95454.10139 | −0.064 | 0.0017 |
| Our DFT code | r2scan+rvv10 | 500 | Cu10Zn8Si4 | 12.665 | 122 | −95454.10143 | −0.066 | 0.0018 |
| Our DFT code | r2scan+rvv10 | 500 | Cu10Zn8Si4 | 12.656 | 122 | −95454.10879 | 0.006 | 0.0014 |
| Our DFT code | r2scan+rvv10 | 500 | Cu10Zn8Si4 | 12.656 | 122 | −95454.10879 | −0.000 | 0.0011 |
| Our DFT code | r2scan+rvv10 | 500 | Cu10Zn8Si4 | 12.628 | 122 | −95454.06470 | 0.106 | 0.0003 |
| Our DFT code | r2scan+rvv10 | 500 | Cu10Zn8Si4 | 12.634 | 122 | −95454.06529 | 0.007 | 0.0008 |
| Our DFT code | r2scan+rvv10 | 500 | Cu10Zn8Si4 | 12.635 | 122 | −95454.06530 | −0.002 | 0.0010 |
| Our DFT code | r2scan+rvv10 | 500 | Cu10Zn8Si4 | 12.608 | 122 | −95453.85757 | 0.294 | 0.0013 |
| Our DFT code | r2scan+rvv10 | 500 | Cu10Zn8Si4 | 12.636 | 122 | −95453.85889 | 0.004 | 0.0014 |
| Our DFT code | r2scan+rvv10 | 500 | Cu10Zn8Si4 | 12.636 | 122 | −95453.85884 | −0.002 | 0.0014 |
| Our DFT code | r2scan+rvv10 | 500 | Cu10Zn8Si4 | 12.637 | 122 | −95453.48986 | 0.440 | 0.0012 |
| Our DFT code | r2scan+rvv10 | 500 | Cu10Zn8Si4 | 12.682 | 122 | −95453.49890 | 0.035 | 0.0060 |
| Our DFT code | r2scan+rvv10 | 500 | Cu10Zn8Si4 | 12.685 | 122 | −95453.49918 | −0.002 | 0.0073 |
| Our DFT code | r2scan+rvv10 | 500 | Cu10Zn8Si4 | 12.734 | 122 | −95453.02843 | 0.462 | 0.0025 |
| Our DFT code | r2scan+rvv10 | 500 | Cu10Zn8Si4 | 12.776 | 122 | −95453.03987 | 0.076 | 0.0085 |
| Our DFT code | r2scan+rvv10 | 500 | Cu10Zn8Si4 | 12.785 | 122 | −95453.04217 | −0.010 | 0.0069 |
| Our DFT code | r2scan+rvv10 | 500 | Cu10Zn8Si4 | 12.884 | 122 | −95452.50287 | 0.186 | 0.0083 |
| Our DFT code | r2scan+rvv10 | 500 | Cu10Zn8Si4 | 12.899 | 122 | −95452.53016 | 0.146 | 0.0025 |
| Our DFT code | r2scan+rvv10 | 500 | Cu10Zn8Si4 | 12.949 | 122 | −95452.63328 | 0.088 | 0.0087 |
| Our DFT code | r2scan+rvv10 | 500 | Cu10Zn8Si4 | 12.974 | 122 | −95452.63010 | 0.032 | 0.0037 |
| Our DFT code | r2scan+rvv10 | 500 | Cu10Zn8Si4 | 12.967 | 122 | −95452.68337 | −0.035 | 0.0057 |
| Our DFT code | r2scan+rvv10 | 500 | Cu10Zn8Si4 | 12.966 | 122 | −95452.69619 | −0.027 | 0.0071 |
| Our DFT code | r2scan+rvv10 | 500 | Cu10Zn8Si4 | 12.965 | 122 | −95452.70421 | −0.044 | 0.0099 |
| Our DFT code | r2scan+rvv10 | 500 | Cu10Zn8Si4 | 12.961 | 122 | −95452.70370 | 0.001 | 0.0097 |
| Our DFT code | r2scan+rvv10 | 500 | Cu10Zn8Si4 | 12.735 | 122 | −95453.28009 | −0.032 | 0.0046 |
| Our DFT code | r2scan+rvv10 | 500 | Cu10Zn8Si4 | 12.733 | 122 | −95453.27983 | −0.009 | 0.0075 |
| Our DFT code | r2scan+rvv10 | 500 | Cu10Zn8Si4 | 12.835 | 122 | −95452.78350 | 0.069 | 0.0031 |
| Our DFT code | r2scan+rvv10 | 500 | Cu10Zn8Si4 | 12.842 | 122 | −95452.78676 | 0.033 | 0.0067 |
| Our DFT code | r2scan+rvv10 | 500 | Cu10Zn8Si4 | 12.849 | 122 | −95452.78976 | −0.019 | 0.0037 |
| Our DFT code | r2scan+rvv10 | 500 | Cu10Zn8Si4 | 12.817 | 122 | −95452.91946 | 0.006 | 0.0053 |
| Our DFT code | r2scan+rvv10 | 500 | Cu10Zn8Si4 | 12.819 | 122 | −95452.92007 | −0.014 | 0.0086 |
| Our DFT code | r2scan+rvv10 | 500 | Cu10Zn8Si4 | 12.881 | 122 | −95452.65924 | −0.017 | 0.0093 |
| Our DFT code | r2scan+rvv10 | 500 | Cu10Zn8Si4 | 12.881 | 122 | −95452.66697 | 0.037 | 0.0099 |
| Our DFT code | r2scan+rvv10 | 500 | Cu10Zn8Si4 | 12.886 | 122 | −95452.69092 | 0.169 | 0.0041 |
| Our DFT code | r2scan+rvv10 | 500 | Cu10Zn8Si4 | 12.896 | 122 | −95452.72400 | 0.489 | 0.0092 |
| Our DFT code | r2scan+rvv10 | 500 | Cu10Zn8Si4 | 12.897 | 122 | −95452.72885 | 0.252 | 0.0071 |
| Our DFT code | r2scan+rvv10 | 500 | Cu10Zn8Si4 | 12.908 | 122 | −95452.75610 | 0.253 | 0.0015 |
| Our DFT code | r2scan+rvv10 | 500 | Cu10Zn8Si4 | 12.946 | 122 | −95452.76856 | −0.003 | 0.0039 |
| Our DFT code | r2scan+rvv10 | 500 | Cu10Zn8Si4 | 12.940 | 122 | −95452.76824 | −0.018 | 0.0041 |
| Our DFT code | r2scan+rvv10 | 500 | Cu10Zn8Si4 | 12.940 | 122 | −95452.76878 | −0.015 | 0.0052 |
| Our DFT code | r2scan+rvv10 | 500 | Cu10Zn8Si4 | 12.938 | 122 | −95452.76871 | 0.005 | 0.0081 |
